# More states and competing phases in DFT: SrVPo3

DFT here is VASP in r²SCAN+rVV10.

V, as DFT relaxed it:
Im-3m; a 2.977, b 2.977, c 2.977, α 90.0, β 90.0, γ 90.0
V 2a 0.000 0.000 0.000
V has 14 neighbours at 2.58–2.98 Å.

The relaxation of V on the coarser k-mesh, printed by the script:
step  energy/eV  volume/Å³  force/(eV/Å)  pressure/GPa  cycles
   1  -15.80848     13.264             0        -0.491       7
   2  -15.80846     13.226             0         0.093      12
   3  -15.79955     13.226             0        -0.521       8
   4  -15.79958     13.187             0          0.05      11

VASP's OSZICAR for V, on the final 16×16×16 k-mesh:
       N       E                     dE             d eps       ncg     rms          rms(c)
DAV:   1    -0.158103771766E+02   -0.15810E+02   -0.26192E-01  9208   0.106E+01    0.911E-01
DAV:   2    -0.158039490240E+02    0.64282E-02   -0.88953E-03  8968   0.352E+00    0.271E-01
DAV:   3    -0.158041708302E+02   -0.22181E-03   -0.43850E-04  7868   0.162E-01    0.179E-01
DAV:   4    -0.158043479019E+02   -0.17707E-03   -0.19786E-04  8620   0.105E-01    0.982E-03
DAV:   5    -0.158043514721E+02   -0.35702E-05   -0.42074E-06  8992   0.343E-02    0.634E-03
DAV:   6    -0.158043538448E+02   -0.23727E-05   -0.17534E-06  8548   0.144E-02    0.895E-04
DAV:   7    -0.158043538237E+02    0.21152E-07   -0.12824E-08  4320   0.121E-03
   1 F= -.15804354E+02 E0= -.15799577E+02  d E =-.955349E-02

VPo3, as DFT relaxed it:
P21/c; a 8.234, b 11.442, c 12.145, α 90.0, β 118.0, γ 90.0
V 4e 0.498 0.000 0.839
V 4e 0.488 0.256 0.996
Po 4e 0.245 0.911 0.919
Po 4e 0.217 0.329 0.257
Po 4e 0.218 0.168 0.060
Po 4e 0.302 0.623 0.106
Po 4e 0.213 0.436 0.909
Po 4e 0.306 0.623 0.769
V has 6 Po at 2.72–2.91 Å; Po–Po contacts of 3.01–3.04 Å.

The relaxation of VPo3 on the coarser k-mesh, printed by the script:
step    energy/eV  volume/Å³  force/(eV/Å)  pressure/GPa  cycles
   1  -1539.96582    965.505        1.6968         6.955      27
   2  -1540.17537    984.898        1.8437         6.109      15
   3  -1541.18692    999.897         1.036         4.201      15
   4  -1542.07184   1011.202        0.5251         2.183      16
   5  -1542.39537   1016.923        0.4918         1.392      16
   6  -1542.34907   1026.085        0.7163         0.412      18
   7  -1542.68169   1027.756         0.275         0.324      16
   8  -1542.68205   1027.756         0.275         0.317      27
   9  -1542.59638   1007.322        0.3379         1.116      14
  10  -1542.05281   1020.044        1.0402          0.52      17
  11  -1542.59828   1010.909        0.4399         0.376      16
  12  -1542.68705   1014.493        0.3803         0.246      15
  13  -1542.66516   1005.877        0.3222         0.046      15
  14  -1542.74623   1014.974        0.2246        -0.125      15
  15  -1542.55292    999.506        0.4825         0.332      15
  16  -1542.72876   1015.646        0.4106        -0.011      14
  17  -1542.63235   1008.632        0.4557         0.226      15
  18  -1542.55079   1008.337        0.4641         0.391      16
  19  -1542.65378    1011.25        0.4219        -0.259      15
  20  -1542.67119   1006.323         0.621          0.28      15
  21  -1542.71491   1011.418        0.2806         0.163      15
  22  -1542.81322   1010.036        0.1204        -0.117      14
  23  -1542.78429   1010.382        0.2476         0.128      14
  24  -1542.82106   1009.896        0.1272         0.081      14
  25   -1542.8272   1011.173         0.082        -0.002      15
  26  -1542.83226   1010.285        0.0431        -0.027      14
  27  -1542.83354   1009.256        0.0419         0.049      12
  28  -1542.83467    1010.21        0.0215         0.004      14

VASP's OSZICAR for VPo3, on the final 3×2×2 k-mesh:
       N       E                     dE             d eps       ncg     rms          rms(c)
DAV:   1     0.210860087929E+05    0.21086E+05   -0.19923E+05 12480   0.553E+03
DAV:   2     0.644173882655E+04   -0.14644E+05   -0.14027E+05 12930   0.228E+03
DAV:   3     0.466297494863E+03   -0.59754E+04   -0.58384E+04 15280   0.110E+03
DAV:   4    -0.130064227655E+04   -0.17669E+04   -0.17067E+04 19400   0.694E+02
DAV:   5    -0.163885212634E+04   -0.33821E+03   -0.31813E+03 19520   0.312E+02
DAV:   6    -0.170031003126E+04   -0.61458E+02   -0.57601E+02 19520   0.142E+02    0.497E+01
DAV:   7    -0.152750483750E+04    0.17281E+03   -0.25459E+02 15530   0.105E+02    0.177E+01
DAV:   8    -0.153554394477E+04   -0.80391E+01   -0.70270E+01 19370   0.544E+01    0.175E+01
DAV:   9    -0.153856126675E+04   -0.30173E+01   -0.19221E+01 19130   0.210E+01    0.172E+01
DAV:  10    -0.154003398852E+04   -0.14727E+01   -0.82158E+00 18820   0.140E+01    0.140E+01
DAV:  11    -0.154238576700E+04   -0.23518E+01   -0.67550E+00 18255   0.107E+01    0.727E+00
DAV:  12    -0.154231128094E+04    0.74486E-01   -0.38471E+00 18610   0.937E+00    0.659E+00
DAV:  13    -0.154278424950E+04   -0.47297E+00   -0.15661E+00 17470   0.697E+00    0.246E+00
DAV:  14    -0.154285027160E+04   -0.66022E-01   -0.47304E-01 18300   0.348E+00    0.218E+00
DAV:  15    -0.154287175064E+04   -0.21479E-01   -0.20038E-01 18790   0.216E+00    0.110E+00
DAV:  16    -0.154289239704E+04   -0.20646E-01   -0.80938E-02 17750   0.127E+00    0.529E-01
DAV:  17    -0.154289954563E+04   -0.71486E-02   -0.39647E-02 18620   0.669E-01    0.251E-01
DAV:  18    -0.154290119368E+04   -0.16481E-02   -0.17901E-02 17240   0.500E-01    0.326E-01
DAV:  19    -0.154290241224E+04   -0.12186E-02   -0.78552E-03 15740   0.338E-01    0.806E-02
DAV:  20    -0.154290273228E+04   -0.32004E-03   -0.35529E-03 14600   0.189E-01    0.500E-02
DAV:  21    -0.154290291952E+04   -0.18724E-03   -0.15570E-03 10980   0.120E-01    0.305E-02
DAV:  22    -0.154290301933E+04   -0.99809E-04   -0.78411E-04  9390   0.742E-02    0.156E-02
DAV:  23    -0.154290305752E+04   -0.38193E-04   -0.36623E-04  8220   0.559E-02    0.820E-03
DAV:  24    -0.154290307366E+04   -0.16135E-04   -0.17496E-04  7640   0.404E-02    0.455E-03
DAV:  25    -0.154290307957E+04   -0.59175E-05   -0.82221E-05  7440   0.333E-02
   1 F= -.15429031E+04 E0= -.15429031E+04  d E =-.255480E-07  mag=    15.9993

Further known sources of error: an incomplete relaxation.
